# A search for the whole electrode reaction for S52: Sn5PbCO4

Its self-consistent runs, the preliminary ones and those for corrections included. Energies and band edges depend on the cutoff and k-points, and different programs and functionals share no zero
| Program | Functional | Cutoff (eV) | Cell | Å³/atom | k-points | Energy (eV) | Pressure (GPa) | Largest force (eV/Å) |
| --- | --- | --- | --- | --- | --- | --- | --- | --- |
| VASP | r2scan+rvv10 (spin) | 500 | Sn2O4 | 12.091 | 15 | −83.33456 |  | 0.0493 |
| VASP | r2scan+rvv10 | 600 | Sn2O4 | 12.022 | 12 | −83.33614 | −0.017 | 0.0026 |
| VASP | r2scan+rvv10 | 600 | Sn2O4 | 12.022 | 42 | −83.34061 | 0.068 | 0.0047 |
| VASP | r2scan+rvv10 (spin) | 500 | Na2O1 | 13.767 | 10 | −16.54426 |  | 0.0000 |
| VASP | r2scan+rvv10 | 600 | Na2O1 | 13.576 | 8 | −16.54384 | −0.016 | 0.0000 |
| VASP | r2scan+rvv10 | 600 | Na2O1 | 13.576 | 29 | −16.54560 | 0.182 | 0.0000 |
| VASP | r2scan+rvv10 (spin) | 500 | Na30Pb8 | 29.988 | 3 | −550.64104 |  | 0.0369 |
| VASP | r2scan+rvv10 (spin) | 600 | Na30Pb8 | 29.655 | 3 | −550.68212 | −0.011 | 0.0066 |
| VASP | r2scan+rvv10 | 500 | Na30Pb8 | 29.655 | 4 | −550.71392 |  | 0.0589 |
| VASP | r2scan+rvv10 (spin) | 500 | Na30Pb8 | 29.655 | 4 | −550.73258 |  | 0.0537 |
| VASP | r2scan+rvv10 (spin) | 600 | Na30Pb8 | 29.655 | 8 | −550.76040 | 0.009 | 0.0439 |
| VASP | r2scan+rvv10 (spin) | 500 | Na30Sn8 | 29.309 | 3 | −300.88299 |  | 0.0560 |
| VASP | r2scan+rvv10 (spin) | 600 | Na30Sn8 | 28.813 | 3 | −300.97250 | −0.003 | 0.0058 |
| VASP | r2scan+rvv10 | 500 | Na30Sn8 | 28.813 | 4 | −301.02886 |  | 0.0409 |
| VASP | r2scan+rvv10 (spin) | 500 | Na30Sn8 | 28.813 | 4 | −301.02961 |  | 0.0422 |
| VASP | r2scan+rvv10 (spin) | 500 | Na30Sn8 | 28.813 | 4 | −301.03082 |  | 0.0415 |
| VASP | r2scan+rvv10 (spin) | 600 | Na30Sn8 | 28.813 | 8 | −301.06253 | 0.046 | 0.0355 |
| VASP | r2scan+rvv10 (spin) | 600 | Na30Sn8 | 28.813 | 8 | −301.06253 | 0.044 | 0.0360 |
| VASP | r2scan+rvv10 (spin) | 500 | C4 | 10.168 | 20 | −39.42158 |  | 0.0000 |
| VASP | r2scan+rvv10 | 600 | C4 | 8.722 | 16 | −39.52363 | −0.015 | 0.0000 |
| VASP | r2scan+rvv10 | 600 | C4 | 8.722 | 16 | −39.52438 | −0.013 | 0.0000 |
| VASP | r2scan+rvv10 | 600 | C4 | 8.722 | 57 | −39.49423 | 0.076 | 0.0000 |
| VASP | r2scan+rvv10 | 600 | C4 | 8.722 | 260 | −39.50168 | 0.064 | 0.0000 |
| VASP | r2scan+rvv10 (spin) | 500 | Na5Pb2 | 27.755 | 7 | −129.08359 |  | 0.1097 |
| VASP | r2scan+rvv10 | 600 | Na5Pb2 | 27.631 | 8 | −129.12512 | −0.001 | 0.0052 |
| VASP | r2scan+rvv10 | 600 | Na5Pb2 | 27.631 | 35 | −129.16795 | −0.037 | 0.0374 |
| VASP | r2scan+rvv10 (spin) | 500 | Na5Sn2 | 26.628 | 7 | −66.72844 |  | 0.0614 |
| VASP | r2scan+rvv10 | 600 | Na5Sn2 | 26.246 | 8 | −66.74294 | −0.062 | 0.0026 |
| VASP | r2scan+rvv10 | 600 | Na5Sn2 | 26.246 | 35 | −66.76616 | 0.112 | 0.0279 |
| VASP | r2scan+rvv10 (spin) | 500 | C18Na1 | 9.455 | 10 | −180.93477 |  | 0.1314 |
| VASP | r2scan+rvv10 | 600 | C18Na1 | 9.135 | 10 | −181.03406 | 0.100 | 0.0144 |
| VASP | r2scan+rvv10 | 600 | C18Na1 | 9.135 | 36 | −181.01882 | 0.032 | 0.0029 |
| VASP | r2scan+rvv10 (spin) | 500 | Na8Pb3 | 28.034 | 5 | −195.44013 |  | 0.1600 |
| VASP | r2scan+rvv10 | 600 | Na8Pb3 | 27.664 | 8 | −195.41563 | −0.002 | 0.0119 |
| VASP | r2scan+rvv10 | 600 | Na8Pb3 | 27.664 | 28 | −195.46028 | 0.067 | 0.0810 |
| VASP | r2scan+rvv10 (spin) | 500 | Na13Sn5 | 26.945 | 4 | −168.66315 |  | 0.1024 |
| VASP | r2scan+rvv10 | 600 | Na13Sn5 | 26.585 | 7 | −168.62203 | 0.012 | 0.0160 |
| VASP | r2scan+rvv10 | 600 | Na13Sn5 | 26.585 | 19 | −168.63156 | 0.073 | 0.0241 |
| VASP | r2scan+rvv10 (spin) | 500 | Na18Pb8 | 28.955 | 4 | −509.57191 |  | 0.2177 |
| VASP | r2scan+rvv10 | 600 | Na18Pb8 | 28.524 | 4 | −509.66430 | −0.007 | 0.0218 |
| VASP | r2scan+rvv10 | 600 | Na18Pb8 | 28.524 | 20 | −509.66626 | 0.048 | 0.0512 |
| VASP | r2scan+rvv10 (spin) | 500 | Na8Sn3 | 27.152 | 9 | −101.78861 |  | 0.0572 |
| VASP | r2scan+rvv10 (spin) | 600 | Na8Sn3 | 26.780 | 12 | −101.77745 | 0.004 | 0.0040 |
| VASP | r2scan+rvv10 (spin) | 600 | Na8Sn3 | 26.786 | 12 | −101.77746 | 0.001 | 0.0037 |
| VASP | r2scan+rvv10 | 600 | Na8Sn3 | 26.780 | 53 | −101.83752 | 0.028 | 0.0281 |
| VASP | r2scan+rvv10 (spin) | 500 | Na1C12 | 9.987 | 10 | −121.74141 |  | 0.2859 |
| VASP | r2scan+rvv10 | 600 | Na1C12 | 9.368 | 10 | −121.89224 | 0.044 | 0.0152 |
| VASP | r2scan+rvv10 | 600 | Na1C12 | 9.363 | 10 | −121.89180 | 0.012 | 0.0054 |
| VASP | r2scan+rvv10 | 600 | Na1C12 | 9.363 | 48 | −121.78784 | 0.052 | 0.0075 |
| VASP | r2scan+rvv10 (spin) | 500 | Na14Pb6 | 27.844 | 6 | −383.90452 |  | 0.0667 |
| VASP | r2scan+rvv10 | 600 | Na14Pb6 | 27.319 | 8 | −383.99641 | 0.002 | 0.0074 |
| VASP | r2scan+rvv10 | 600 | Na14Pb6 | 27.319 | 33 | −383.97488 | 0.077 | 0.0473 |
| VASP | r2scan+rvv10 (spin) | 500 | Na18Sn8 | 27.864 | 6 | −260.05033 |  | 0.0195 |
| VASP | r2scan+rvv10 | 600 | Na18Sn8 | 27.430 | 7 | −260.14360 | 0.001 | 0.0092 |
| VASP | r2scan+rvv10 | 600 | Na18Sn8 | 27.430 | 20 | −260.10077 | 0.039 | 0.0711 |
| VASP | r2scan+rvv10 (spin) | 500 | Na14Sn6 | 26.507 | 6 | −196.76581 |  | 0.0615 |
| VASP | r2scan+rvv10 | 600 | Na14Sn6 | 26.172 | 9 | −196.73550 | −0.009 | 0.0108 |
| VASP | r2scan+rvv10 | 600 | Na14Sn6 | 26.172 | 33 | −196.79896 | 0.058 | 0.0412 |
